# Tests for magnetic moments: AlAg10B5Se6S8

The nominal charges in AlAg10B5Se6S8 are Al +3, Ag +1, B +3, Se -2 and S -2.

Our DFT code, spin-polarised r²SCAN, polymorph F3 (state F3-1), seeded moments: parallel (some lines and columns)
Crystal: 30 atoms, lattice volume = 587.368 Å³
Starting moments: Σ|m| = 30 μB on 30 of 30 sites
SCF iter   1: F=-117476.065867 eV  dr2=2.01e1  M=0.008 μB ∫|m|=2.679 μB
SCF iter   2: F=-117483.328153 eV  dr2=7.89e0  M=0.000 μB ∫|m|=2.041 μB
SCF iter  10: F=-117487.068811 eV  dr2=1.63e-5  M=0.000 μB ∫|m|=0.104 μB
SCF iter  18: F=-117487.069384 eV  dr2=5.33e-11  M=0.000 μB ∫|m|=0.000 μB
SCF converged after 18 iterations
Magnetization: 0.0000 μB (176.0000 up, 176.0000 down)
Absolute magnetization: 0.0001 μB (∫|ρ↑−ρ↓|, with the PAW one-centre terms)
E sigma→0 (E₀):  -117487.069384 eV

Our DFT code, spin-polarised r²SCAN, polymorph F3 (state F3-1), seeded moments: opposed 1 (some lines and columns)
Crystal: 30 atoms, lattice volume = 587.368 Å³
Starting moments: Σ|m| = 30 μB on 30 of 30 sites
SCF iter   1: F=-117474.977080 eV  dr2=2.05e1  M=0.000 μB ∫|m|=4.659 μB
SCF iter   2: F=-117482.936561 eV  dr2=7.83e0  M=0.000 μB ∫|m|=3.650 μB
SCF iter  10: F=-117487.067635 eV  dr2=6.14e-5  M=0.000 μB ∫|m|=0.170 μB
SCF iter  19: F=-117487.069384 eV  dr2=4.32e-11  M=0.000 μB ∫|m|=0.000 μB
SCF converged after 19 iterations
Magnetization: 0.0000 μB (176.0000 up, 176.0000 down)
Absolute magnetization: 0.0001 μB (∫|ρ↑−ρ↓|, with the PAW one-centre terms)
E sigma→0 (E₀):  -117487.069384 eV

Our DFT code, spin-polarised r²SCAN, polymorph F3 (state F3-1), seeded moments: opposed 2 (some lines and columns)
Crystal: 30 atoms, lattice volume = 587.368 Å³
Starting moments: Σ|m| = 30 μB on 30 of 30 sites
SCF iter   1: F=-117474.987292 eV  dr2=2.06e1  M=0.000 μB ∫|m|=4.320 μB
SCF iter   2: F=-117483.059823 eV  dr2=7.76e0  M=0.000 μB ∫|m|=3.327 μB
SCF iter  10: F=-117487.067633 eV  dr2=5.38e-5  M=0.000 μB ∫|m|=0.175 μB
SCF iter  19: F=-117487.069384 eV  dr2=3.90e-11  M=0.000 μB ∫|m|=0.000 μB
SCF converged after 19 iterations
Magnetization: 0.0000 μB (176.0000 up, 176.0000 down)
Absolute magnetization: 0.0001 μB (∫|ρ↑−ρ↓|, with the PAW one-centre terms)
E sigma→0 (E₀):  -117487.069384 eV

Our DFT code, spin-polarised r²SCAN, polymorph F2 (state F2-1), seeded moments: parallel (some lines and columns)
Crystal: 60 atoms, lattice volume = 1179.296 Å³
Starting moments: Σ|m| = 60 μB on 60 of 60 sites
SCF iter   1: F=-234952.288514 eV  dr2=4.01e1  M=0.003 μB ∫|m|=5.412 μB
SCF iter   2: F=-234966.726718 eV  dr2=1.58e1  M=0.000 μB ∫|m|=4.125 μB
SCF iter  10: F=-234974.151272 eV  dr2=4.03e-5  M=0.000 μB ∫|m|=0.236 μB
SCF iter  18: F=-234974.152720 eV  dr2=1.24e-10  M=0.000 μB ∫|m|=0.000 μB
SCF converged after 18 iterations
Magnetization: 0.0000 μB (352.0000 up, 352.0000 down)
Absolute magnetization: 0.0002 μB (∫|ρ↑−ρ↓|, with the PAW one-centre terms)
E sigma→0 (E₀):  -234974.152720 eV

Our DFT code, spin-polarised r²SCAN, polymorph F2 (state F2-1), seeded moments: opposed 1 (some lines and columns)
Crystal: 60 atoms, lattice volume = 1179.296 Å³
Starting moments: Σ|m| = 60 μB on 60 of 60 sites
SCF iter   1: F=-234950.009518 eV  dr2=4.11e1  M=0.000 μB ∫|m|=8.666 μB
SCF iter   2: F=-234966.019008 eV  dr2=1.56e1  M=0.000 μB ∫|m|=6.674 μB
SCF iter  10: F=-234974.150492 eV  dr2=8.72e-5  M=0.000 μB ∫|m|=0.265 μB
SCF iter  19: F=-234974.152720 eV  dr2=7.80e-11  M=0.000 μB ∫|m|=0.000 μB
SCF converged after 19 iterations
Magnetization: 0.0000 μB (352.0000 up, 352.0000 down)
Absolute magnetization: 0.0002 μB (∫|ρ↑−ρ↓|, with the PAW one-centre terms)
E sigma→0 (E₀):  -234974.152720 eV

Our DFT code, spin-polarised r²SCAN, polymorph F2 (state F2-1), seeded moments: opposed 2 (some lines and columns)
Crystal: 60 atoms, lattice volume = 1179.296 Å³
Starting moments: Σ|m| = 60 μB on 60 of 60 sites
SCF iter   1: F=-234950.228717 eV  dr2=4.10e1  M=0.000 μB ∫|m|=8.476 μB
SCF iter   2: F=-234966.051649 eV  dr2=1.56e1  M=0.000 μB ∫|m|=6.574 μB
SCF iter  10: F=-234974.150061 eV  dr2=1.01e-4  M=0.000 μB ∫|m|=0.281 μB
SCF iter  19: F=-234974.152720 eV  dr2=6.89e-11  M=0.000 μB ∫|m|=0.000 μB
SCF converged after 19 iterations
Magnetization: 0.0000 μB (352.0000 up, 352.0000 down)
Absolute magnetization: 0.0001 μB (∫|ρ↑−ρ↓|, with the PAW one-centre terms)
E sigma→0 (E₀):  -234974.152720 eV

Our DFT code, spin-polarised r²SCAN, polymorph S124, seeded moments: parallel (some lines and columns)
Crystal: 30 atoms, lattice volume = 590.379 Å³
Starting moments: Σ|m| = 30 μB on 30 of 30 sites
SCF iter   1: F=-117477.119395 eV  dr2=1.87e1  M=0.003 μB ∫|m|=2.696 μB
SCF iter   2: F=-117483.533977 eV  dr2=7.59e0  M=0.000 μB ∫|m|=2.057 μB
SCF iter  10: F=-117487.015360 eV  dr2=2.06e-5  M=0.000 μB ∫|m|=0.129 μB
SCF iter  18: F=-117487.016219 eV  dr2=5.94e-11  M=0.000 μB ∫|m|=0.000 μB
SCF converged after 18 iterations
Magnetization: 0.0000 μB (176.0000 up, 176.0000 down)
Absolute magnetization: 0.0001 μB (∫|ρ↑−ρ↓|, with the PAW one-centre terms)
E sigma→0 (E₀):  -117487.016219 eV

Our DFT code, spin-polarised r²SCAN, polymorph S124, seeded moments: opposed 1 (some lines and columns)
Crystal: 30 atoms, lattice volume = 590.379 Å³
Starting moments: Σ|m| = 30 μB on 30 of 30 sites
SCF iter   1: F=-117476.087738 eV  dr2=1.91e1  M=0.000 μB ∫|m|=4.684 μB
SCF iter   2: F=-117483.138897 eV  dr2=7.54e0  M=0.000 μB ∫|m|=3.671 μB
SCF iter  10: F=-117487.014138 eV  dr2=6.10e-5  M=0.000 μB ∫|m|=0.191 μB
SCF iter  19: F=-117487.016219 eV  dr2=5.02e-11  M=0.000 μB ∫|m|=0.000 μB
SCF converged after 19 iterations
Magnetization: 0.0000 μB (176.0000 up, 176.0000 down)
Absolute magnetization: 0.0001 μB (∫|ρ↑−ρ↓|, with the PAW one-centre terms)
E sigma→0 (E₀):  -117487.016219 eV

Our DFT code, spin-polarised r²SCAN, polymorph S124, seeded moments: opposed 2 (some lines and columns)
Crystal: 30 atoms, lattice volume = 590.379 Å³
Starting moments: Σ|m| = 30 μB on 30 of 30 sites
SCF iter   1: F=-117476.086850 eV  dr2=1.91e1  M=0.000 μB ∫|m|=4.060 μB
SCF iter   2: F=-117483.222275 eV  dr2=7.52e0  M=0.000 μB ∫|m|=3.093 μB
SCF iter  10: F=-117487.014516 eV  dr2=4.16e-5  M=0.000 μB ∫|m|=0.166 μB
SCF iter  19: F=-117487.016219 eV  dr2=4.81e-11  M=0.000 μB ∫|m|=0.000 μB
SCF converged after 19 iterations
Magnetization: 0.0000 μB (176.0000 up, 176.0000 down)
Absolute magnetization: 0.0001 μB (∫|ρ↑−ρ↓|, with the PAW one-centre terms)
E sigma→0 (E₀):  -117487.016219 eV

Our DFT code, spin-polarised r²SCAN, polymorph S149, seeded moments: parallel (some lines and columns)
Crystal: 60 atoms, lattice volume = 1168.439 Å³
Starting moments: Σ|m| = 60 μB on 60 of 60 sites
SCF iter   1: F=-234952.300092 eV  dr2=3.97e1  M=0.001 μB ∫|m|=5.381 μB
SCF iter   2: F=-234966.458957 eV  dr2=1.58e1  M=0.000 μB ∫|m|=4.107 μB
SCF iter  10: F=-234973.922332 eV  dr2=1.95e-5  M=0.000 μB ∫|m|=0.137 μB
SCF iter  18: F=-234973.922876 eV  dr2=1.20e-10  M=0.000 μB ∫|m|=0.000 μB
SCF converged after 18 iterations
Magnetization: 0.0000 μB (352.0000 up, 352.0000 down)
Absolute magnetization: 0.0002 μB (∫|ρ↑−ρ↓|, with the PAW one-centre terms)
E sigma→0 (E₀):  -234973.922876 eV

Our DFT code, spin-polarised r²SCAN, polymorph S149, seeded moments: opposed 1 (some lines and columns)
Crystal: 60 atoms, lattice volume = 1168.439 Å³
Starting moments: Σ|m| = 60 μB on 60 of 60 sites
SCF iter   1: F=-234950.150571 eV  dr2=4.06e1  M=0.000 μB ∫|m|=8.591 μB
SCF iter   2: F=-234965.776291 eV  dr2=1.56e1  M=0.000 μB ∫|m|=6.660 μB
SCF iter  10: F=-234973.920477 eV  dr2=9.02e-5  M=0.000 μB ∫|m|=0.271 μB
SCF iter  19: F=-234973.922876 eV  dr2=8.45e-11  M=0.000 μB ∫|m|=0.000 μB
SCF converged after 19 iterations
Magnetization: 0.0000 μB (352.0000 up, 352.0000 down)
Absolute magnetization: 0.0001 μB (∫|ρ↑−ρ↓|, with the PAW one-centre terms)
E sigma→0 (E₀):  -234973.922876 eV

Our DFT code, spin-polarised r²SCAN, polymorph S149, seeded moments: opposed 2 (some lines and columns)
Crystal: 60 atoms, lattice volume = 1168.439 Å³
Starting moments: Σ|m| = 60 μB on 60 of 60 sites
SCF iter   1: F=-234950.207547 eV  dr2=4.06e1  M=0.000 μB ∫|m|=8.568 μB
SCF iter   2: F=-234965.790417 eV  dr2=1.57e1  M=0.000 μB ∫|m|=6.623 μB
SCF iter  10: F=-234973.920733 eV  dr2=8.74e-5  M=0.000 μB ∫|m|=0.259 μB
SCF iter  19: F=-234973.922876 eV  dr2=7.01e-11  M=0.000 μB ∫|m|=0.000 μB
SCF converged after 19 iterations
Magnetization: 0.0000 μB (352.0000 up, 352.0000 down)
Absolute magnetization: 0.0001 μB (∫|ρ↑−ρ↓|, with the PAW one-centre terms)
E sigma→0 (E₀):  -234973.922876 eV

Our DFT code, spin-polarised r²SCAN, polymorph S150, seeded moments: parallel (some lines and columns)
Crystal: 60 atoms, lattice volume = 1168.946 Å³
Starting moments: Σ|m| = 60 μB on 60 of 60 sites
SCF iter   1: F=-234951.438114 eV  dr2=4.06e1  M=0.006 μB ∫|m|=5.484 μB
SCF iter   2: F=-234966.104396 eV  dr2=1.61e1  M=0.000 μB ∫|m|=4.177 μB
SCF iter  10: F=-234973.853960 eV  dr2=3.56e-5  M=0.000 μB ∫|m|=0.195 μB
SCF iter  18: F=-234973.854996 eV  dr2=2.12e-10  M=0.000 μB ∫|m|=0.000 μB
SCF converged after 18 iterations
Magnetization: 0.0000 μB (352.0000 up, 352.0000 down)
Absolute magnetization: 0.0002 μB (∫|ρ↑−ρ↓|, with the PAW one-centre terms)
E sigma→0 (E₀):  -234973.854996 eV

Our DFT code, spin-polarised r²SCAN, polymorph S150, seeded moments: opposed 1 (some lines and columns)
Crystal: 60 atoms, lattice volume = 1168.946 Å³
Starting moments: Σ|m| = 60 μB on 60 of 60 sites
SCF iter   1: F=-234949.166086 eV  dr2=4.17e1  M=0.000 μB ∫|m|=9.106 μB
SCF iter   2: F=-234965.353286 eV  dr2=1.60e1  M=0.000 μB ∫|m|=7.094 μB
SCF iter  10: F=-234973.853334 eV  dr2=7.02e-5  M=0.000 μB ∫|m|=0.230 μB
SCF iter  19: F=-234973.854996 eV  dr2=8.08e-11  M=0.000 μB ∫|m|=0.000 μB
SCF converged after 19 iterations
Magnetization: 0.0000 μB (352.0000 up, 352.0000 down)
Absolute magnetization: 0.0001 μB (∫|ρ↑−ρ↓|, with the PAW one-centre terms)
E sigma→0 (E₀):  -234973.854996 eV

Our DFT code, spin-polarised r²SCAN, polymorph S150, seeded moments: opposed 2 (some lines and columns)
Crystal: 60 atoms, lattice volume = 1168.946 Å³
Starting moments: Σ|m| = 60 μB on 60 of 60 sites
SCF iter   1: F=-234949.251960 eV  dr2=4.17e1  M=0.000 μB ∫|m|=8.804 μB
SCF iter   2: F=-234965.426434 eV  dr2=1.60e1  M=0.000 μB ∫|m|=6.812 μB
SCF iter  10: F=-234973.853893 eV  dr2=3.08e-5  M=0.000 μB ∫|m|=0.185 μB
SCF iter  19: F=-234973.854996 eV  dr2=7.45e-11  M=0.000 μB ∫|m|=0.000 μB
SCF converged after 19 iterations
Magnetization: 0.0000 μB (352.0000 up, 352.0000 down)
Absolute magnetization: 0.0001 μB (∫|ρ↑−ρ↓|, with the PAW one-centre terms)
E sigma→0 (E₀):  -234973.854996 eV

Our DFT code, spin-polarised r²SCAN, polymorph S232, seeded moments: parallel (some lines and columns)
Crystal: 30 atoms, lattice volume = 590.468 Å³
Starting moments: Σ|m| = 30 μB on 30 of 30 sites
SCF iter   1: F=-117476.203726 eV  dr2=1.98e1  M=0.000 μB ∫|m|=2.706 μB
SCF iter   2: F=-117483.361432 eV  dr2=7.71e0  M=0.000 μB ∫|m|=2.071 μB
SCF iter  10: F=-117486.960238 eV  dr2=1.84e-5  M=0.000 μB ∫|m|=0.125 μB
SCF iter  19: F=-117486.961055 eV  dr2=3.07e-11  M=0.000 μB ∫|m|=0.000 μB
SCF converged after 19 iterations
Magnetization: 0.0000 μB (176.0000 up, 176.0000 down)
Absolute magnetization: 0.0001 μB (∫|ρ↑−ρ↓|, with the PAW one-centre terms)
E sigma→0 (E₀):  -117486.961055 eV

Our DFT code, spin-polarised r²SCAN, polymorph S232, seeded moments: opposed 1 (some lines and columns)
Crystal: 30 atoms, lattice volume = 590.468 Å³
Starting moments: Σ|m| = 30 μB on 30 of 30 sites
SCF iter   1: F=-117475.053964 eV  dr2=2.03e1  M=0.000 μB ∫|m|=4.674 μB
SCF iter   2: F=-117482.959515 eV  dr2=7.66e0  M=0.000 μB ∫|m|=3.675 μB
SCF iter  10: F=-117486.959437 eV  dr2=5.83e-5  M=0.000 μB ∫|m|=0.166 μB
SCF iter  19: F=-117486.961055 eV  dr2=4.40e-11  M=0.000 μB ∫|m|=0.000 μB
SCF converged after 19 iterations
Magnetization: 0.0000 μB (176.0000 up, 176.0000 down)
Absolute magnetization: 0.0001 μB (∫|ρ↑−ρ↓|, with the PAW one-centre terms)
E sigma→0 (E₀):  -117486.961055 eV

Our DFT code, spin-polarised r²SCAN, polymorph S232, seeded moments: opposed 2 (some lines and columns)
Crystal: 30 atoms, lattice volume = 590.468 Å³
Starting moments: Σ|m| = 30 μB on 30 of 30 sites
SCF iter   1: F=-117475.027994 eV  dr2=2.04e1  M=0.000 μB ∫|m|=4.365 μB
SCF iter   2: F=-117483.116990 eV  dr2=7.57e0  M=0.000 μB ∫|m|=3.323 μB
SCF iter  10: F=-117486.959298 eV  dr2=5.29e-5  M=0.000 μB ∫|m|=0.171 μB
SCF iter  19: F=-117486.961055 eV  dr2=5.97e-11  M=0.000 μB ∫|m|=0.000 μB
SCF converged after 19 iterations
Magnetization: 0.0000 μB (176.0000 up, 176.0000 down)
Absolute magnetization: 0.0001 μB (∫|ρ↑−ρ↓|, with the PAW one-centre terms)
E sigma→0 (E₀):  -117486.961055 eV

Our DFT code, spin-polarised r²SCAN, polymorph S49, seeded moments: parallel (some lines and columns)
Crystal: 60 atoms, lattice volume = 1190.580 Å³
Starting moments: Σ|m| = 60 μB on 60 of 60 sites
SCF iter   1: F=-234952.228864 eV  dr2=4.02e1  M=0.005 μB ∫|m|=5.428 μB
SCF iter   2: F=-234966.800502 eV  dr2=1.57e1  M=0.000 μB ∫|m|=4.141 μB
SCF iter  10: F=-234974.269552 eV  dr2=2.74e-5  M=0.000 μB ∫|m|=0.184 μB
SCF iter  19: F=-234974.270439 eV  dr2=4.23e-11  M=0.000 μB ∫|m|=0.000 μB
SCF converged after 19 iterations
Magnetization: 0.0000 μB (352.0000 up, 352.0000 down)
Absolute magnetization: 0.0001 μB (∫|ρ↑−ρ↓|, with the PAW one-centre terms)
E sigma→0 (E₀):  -234974.270439 eV

Our DFT code, spin-polarised r²SCAN, polymorph S49, seeded moments: opposed 1 (some lines and columns)
Crystal: 60 atoms, lattice volume = 1190.580 Å³
Starting moments: Σ|m| = 60 μB on 60 of 60 sites
SCF iter   1: F=-234949.908880 eV  dr2=4.13e1  M=0.000 μB ∫|m|=9.456 μB
SCF iter   2: F=-234966.017403 eV  dr2=1.56e1  M=0.000 μB ∫|m|=7.408 μB
SCF iter  10: F=-234974.269251 eV  dr2=3.73e-5  M=0.000 μB ∫|m|=0.194 μB
SCF iter  19: F=-234974.270439 eV  dr2=6.84e-11  M=0.000 μB ∫|m|=0.000 μB
SCF converged after 19 iterations
Magnetization: 0.0000 μB (352.0000 up, 352.0000 down)
Absolute magnetization: 0.0002 μB (∫|ρ↑−ρ↓|, with the PAW one-centre terms)
E sigma→0 (E₀):  -234974.270439 eV

Our DFT code, spin-polarised r²SCAN, polymorph S49, seeded moments: opposed 2 (some lines and columns)
Crystal: 60 atoms, lattice volume = 1190.580 Å³
Starting moments: Σ|m| = 60 μB on 60 of 60 sites
SCF iter   1: F=-234949.959004 eV  dr2=4.14e1  M=0.000 μB ∫|m|=8.191 μB
SCF iter   2: F=-234966.189549 eV  dr2=1.56e1  M=0.000 μB ∫|m|=6.240 μB
SCF iter  10: F=-234974.267563 eV  dr2=9.31e-5  M=0.000 μB ∫|m|=0.302 μB
SCF iter  19: F=-234974.270439 eV  dr2=9.57e-11  M=0.000 μB ∫|m|=0.000 μB
SCF converged after 19 iterations
Magnetization: 0.0000 μB (352.0000 up, 352.0000 down)
Absolute magnetization: 0.0002 μB (∫|ρ↑−ρ↓|, with the PAW one-centre terms)
E sigma→0 (E₀):  -234974.270439 eV

Our DFT code, spin-polarised r²SCAN, polymorph S61, seeded moments: parallel (some lines and columns)
Crystal: 60 atoms, lattice volume = 1177.850 Å³
Starting moments: Σ|m| = 60 μB on 60 of 60 sites
SCF iter   1: F=-234953.538698 eV  dr2=3.84e1  M=0.003 μB ∫|m|=5.394 μB
SCF iter   2: F=-234966.847663 eV  dr2=1.56e1  M=0.000 μB ∫|m|=4.118 μB
SCF iter  10: F=-234974.077786 eV  dr2=2.84e-5  M=0.000 μB ∫|m|=0.177 μB
SCF iter  18: F=-234974.078641 eV  dr2=9.63e-11  M=0.000 μB ∫|m|=0.000 μB
SCF converged after 18 iterations
Magnetization: 0.0000 μB (352.0000 up, 352.0000 down)
Absolute magnetization: 0.0002 μB (∫|ρ↑−ρ↓|, with the PAW one-centre terms)
E sigma→0 (E₀):  -234974.078641 eV

Our DFT code, spin-polarised r²SCAN, polymorph S61, seeded moments: opposed 1 (some lines and columns)
Crystal: 60 atoms, lattice volume = 1177.850 Å³
Starting moments: Σ|m| = 60 μB on 60 of 60 sites
SCF iter   1: F=-234951.270503 eV  dr2=3.94e1  M=0.000 μB ∫|m|=8.601 μB
SCF iter   2: F=-234966.129851 eV  dr2=1.54e1  M=0.000 μB ∫|m|=6.619 μB
SCF iter  10: F=-234974.076439 eV  dr2=8.92e-5  M=0.000 μB ∫|m|=0.263 μB
SCF iter  19: F=-234974.078641 eV  dr2=5.63e-11  M=0.000 μB ∫|m|=0.000 μB
SCF converged after 19 iterations
Magnetization: 0.0000 μB (352.0000 up, 352.0000 down)
Absolute magnetization: 0.0001 μB (∫|ρ↑−ρ↓|, with the PAW one-centre terms)
E sigma→0 (E₀):  -234974.078641 eV

Our DFT code, spin-polarised r²SCAN, polymorph S61, seeded moments: opposed 2 (some lines and columns)
Crystal: 60 atoms, lattice volume = 1177.850 Å³
Starting moments: Σ|m| = 60 μB on 60 of 60 sites
SCF iter   1: F=-234951.213482 eV  dr2=3.95e1  M=0.000 μB ∫|m|=8.142 μB
SCF iter   2: F=-234966.178379 eV  dr2=1.54e1  M=0.000 μB ∫|m|=6.218 μB
SCF iter  10: F=-234974.076344 eV  dr2=9.58e-5  M=0.000 μB ∫|m|=0.264 μB
SCF iter  19: F=-234974.078641 eV  dr2=6.87e-11  M=0.000 μB ∫|m|=0.000 μB
SCF converged after 19 iterations
Magnetization: 0.0000 μB (352.0000 up, 352.0000 down)
Absolute magnetization: 0.0001 μB (∫|ρ↑−ρ↓|, with the PAW one-centre terms)
E sigma→0 (E₀):  -234974.078641 eV
